# Inelastic neutron scattering: Ga2Sb5F21, polymorph S8

The nominal charges in Ga2Sb5F21 are Ga +3, Sb +3 and F -1.

Inelastic neutron scattering of polymorph S8: peaks of a powder's coherent one-phonon spectrum at 20 K, from the learned potential's phonons, averaged over Q from 2 to 10 1/Å
A peak is a bin, 1.07 meV wide, that stands over three combined standard errors above the dip between it and any higher one. The search starts after the first bin that lies wholly above 0.1 THz, and at most the ten highest are listed.
| Energy (meV) | THz | S (fm² per meV and atom) | Standard error of S over ten batches of directions |
| --- | --- | --- | --- |
| 4.8 | 1.17 | 0.2280 | ±0.0059 |
| 7.0 | 1.69 | 0.2122 | ±0.0029 |
| 14.5 | 3.51 | 0.1090 | ±0.0019 |
| 19.9 | 4.81 | 0.0912 | ±0.0015 |
| 25.3 | 6.11 | 0.0823 | ±0.0015 |
| 28.5 | 6.89 | 0.0718 | ±0.0014 |
| 34.9 | 8.45 | 0.0520 | ±0.0007 |
| 37.1 | 8.97 | 0.0456 | ±0.0009 |
| 44.6 | 10.79 | 0.0285 | ±0.0009 |
| 50.0 | 12.09 | 0.0217 | ±0.0005 |

Limits and warnings
The bars cover the sampling alone. Incoherent scattering, absorption, scattering by several phonons and the modes' widths are left out, as is which Q and E an instrument can reach.
With the force constants interpolated between the supercell's own wave vectors, S8 has imaginary modes down to 0.25i THz, which are left out of any sum that meets them. At q = (−1/15, 1/15, 1/15) in the conventional cell's reciprocal axes, interpolation gives 0.25i THz, and a supercell that holds that wave vector gives 0.27 THz. So that mode is an artefact of the interpolation.
In S8 49% of the rms force at 600 K isn't harmonic, so its values at that temperature and above are rough.
No separate long-range electric term is added to the phonons, so the splitting of longitudinal from transverse optical modes is missing at Γ and rough near it.

Wall time and hardware
The phonons, the pair distributions and the neutron spectra together, in the learned potential, for S8 (28 atoms in the cell): 41 s on one H100 and 20 CPU cores, both shared with up to five other calculations.
